# A pull to the peak of the stress for F3-1: KRbTlV3Cl9

Its self-consistent runs, the preliminary ones and those for corrections included. Energies and band edges depend on the cutoff and k-points, and different programs and functionals share no zero. A gap that is reported also takes in k-points off these meshes
| Program | Functional | Cutoff (eV) | Cell | Å³/atom | k-points | Energy (eV) | Band edges on its mesh (eV) | Pressure (GPa) | Largest force (eV/Å) |
| --- | --- | --- | --- | --- | --- | --- | --- | --- | --- |
| Our DFT code | r2scan+rvv10 (spin) | 500 | Rb2K2Tl2V6Cl18 | 24.949 | 8 | −69591.32295 | 5.6225 8.0904 | −0.655 | 0.0303 |
| Our DFT code | r2scan+rvv10 (spin) | 500 | Rb2K2Tl2V6Cl18 | 24.327 | 8 | −69591.49869 | 5.9510 8.3409 | −0.001 | 0.0011 |
| Our DFT code | r2scan+rvv10 (spin) | 500 | Rb2K2Tl2V6Cl18 | 24.327 | 34 | −69591.49887 | 5.9510 8.2871 | −0.001 | 0.0011 |
| Our DFT code | r2scan+rvv10 (spin) | 500 | Rb2K2Tl2V6Cl18 | 24.433 | 13 | −69591.49046 | 5.8974 8.2471 | −0.103 | 0.0015 |
| Our DFT code | r2scan+rvv10 (spin) | 500 | Rb2K2Tl2V6Cl18 | 24.741 | 13 | −69591.48001 | 5.7678 8.1212 | −0.395 | 0.0003 |
| Our DFT code | r2scan+rvv10 (spin) | 500 | Rb2K2Tl2V6Cl18 | 24.594 | 13 | −69591.48352 | 5.8258 8.1768 | −0.257 | 0.0010 |
| Our DFT code | r2scan+rvv10 (spin) | 500 | Rb2K2Tl2V6Cl18 | 24.432 | 13 | −69591.48933 | 5.8979 8.2445 | −0.103 | 0.0013 |
| Our DFT code | r2scan+rvv10 (spin) | 500 | Rb2K2Tl2V6Cl18 | 24.453 | 13 | −69591.49050 | 5.8892 8.2388 | −0.122 | 0.0008 |
| Our DFT code | r2scan+rvv10 (spin) | 500 | Rb2K2Tl2V6Cl18 | 24.818 | 13 | −69591.37118 | 5.6943 8.0981 | −0.466 | 0.0013 |
| Our DFT code | r2scan+rvv10 (spin) | 500 | Rb2K2Tl2V6Cl18 | 24.780 | 13 | −69591.37245 | 5.7079 8.1160 | −0.420 | 0.0010 |
| Our DFT code | r2scan+rvv10 (spin) | 500 | Rb2K2Tl2V6Cl18 | 24.819 | 13 | −69591.37265 | 5.6922 8.0990 | −0.459 | 0.0010 |
| Our DFT code | r2scan+rvv10 (spin) | 500 | Rb2K2Tl2V6Cl18 | 25.276 | 13 | −69591.01111 | 5.4208 7.9075 | −0.900 | 0.0011 |
| Our DFT code | r2scan+rvv10 (spin) | 500 | Rb2K2Tl2V6Cl18 | 25.287 | 13 | −69591.01063 | 5.4169 7.9037 | −0.913 | 0.0011 |
| Our DFT code | r2scan+rvv10 (spin) | 500 | Rb2K2Tl2V6Cl18 | 25.290 | 13 | −69591.01103 | 5.4157 7.9023 | −0.914 | 0.0011 |
| Our DFT code | r2scan+rvv10 (spin) | 500 | Rb2K2Tl2V6Cl18 | 25.726 | 13 | −69590.41012 | 5.1421 7.6619 | −1.375 | 0.0010 |
| Our DFT code | r2scan+rvv10 (spin) | 500 | Rb2K2Tl2V6Cl18 | 25.762 | 13 | −69590.40955 | 5.1292 7.6484 | −1.404 | 0.0008 |
| Our DFT code | r2scan+rvv10 (spin) | 500 | Rb2K2Tl2V6Cl18 | 26.206 | 13 | −69589.55897 | 4.8493 7.3792 | −1.898 | 0.0049 |
| Our DFT code | r2scan+rvv10 (spin) | 500 | Rb2K2Tl2V6Cl18 | 26.622 | 13 | −69588.45323 | 4.5760 7.0955 | −2.392 | 0.0098 |
| Our DFT code | r2scan+rvv10 (spin) | 500 | Rb2K2Tl2V6Cl18 | 26.729 | 13 | −69588.45332 | 4.5386 7.0601 | −2.447 | 0.0052 |
| Our DFT code | r2scan+rvv10 (spin) | 500 | Rb2K2Tl2V6Cl18 | 27.228 | 13 | −69587.09629 | 4.2308 6.7317 | −2.972 | 0.0108 |
| Our DFT code | r2scan+rvv10 (spin) | 500 | Rb2K2Tl2V6Cl18 | 27.705 | 13 | −69585.50338 | 3.9347 6.3974 | −3.439 | 0.0097 |
| Our DFT code | r2scan+rvv10 (spin) | 500 | Rb2K2Tl2V6Cl18 | 27.815 | 13 | −69585.50348 | 3.9012 6.3610 | −3.481 | 0.0035 |
| Our DFT code | r2scan+rvv10 (spin) | 500 | Rb2K2Tl2V6Cl18 | 28.385 | 13 | −69584.10434 | 4.0222 5.9389 | −1.900 | 0.0100 |
| Our DFT code | r2scan+rvv10 (spin) | 500 | Rb2K2Tl2V6Cl18 | 28.862 | 13 | −69584.12684 | 3.8827 5.8028 | −2.081 | 0.0096 |
| Our DFT code | r2scan+rvv10 (spin) | 500 | Rb2K2Tl2V6Cl18 | 29.082 | 13 | −69584.13641 | 3.8331 5.7454 | −2.123 | 0.0077 |
| Our DFT code | r2scan+rvv10 (spin) | 500 | Rb2K2Tl2V6Cl18 | 29.471 | 13 | −69584.14810 | 3.7469 5.6473 | −2.070 | 0.0094 |
| Our DFT code | r2scan+rvv10 (spin) | 500 | Rb2K2Tl2V6Cl18 | 29.418 | 13 | −69584.15101 | 3.7543 5.6606 | −2.046 | 0.0099 |
| Our DFT code | r2scan+rvv10 (spin) | 500 | Rb2K2Tl2V6Cl18 | 29.164 | 13 | −69584.15485 | 3.8302 5.7331 | −1.980 | 0.0054 |
| Our DFT code | r2scan+rvv10 (spin) | 500 | Rb2K2Tl2V6Cl18 | 29.148 | 13 | −69584.15660 | 3.8516 5.7388 | −1.948 | 0.0084 |
| Our DFT code | r2scan+rvv10 (spin) | 500 | Rb2K2Tl2V6Cl18 | 29.178 | 13 | −69584.15771 | 3.8379 5.7288 | −1.957 | 0.0059 |
| Our DFT code | r2scan+rvv10 (spin) | 500 | Rb2K2Tl2V6Cl18 | 29.215 | 13 | −69584.15746 | 3.8346 5.7202 | −1.968 | 0.0086 |
| Our DFT code | r2scan+rvv10 (spin) | 500 | Rb2K2Tl2V6Cl18 | 27.523 | 13 | −69586.32769 | 4.0640 6.5468 | −3.237 | 0.0078 |
| Our DFT code | r2scan+rvv10 (spin) | 500 | Rb2K2Tl2V6Cl18 | 28.102 | 13 | −69584.63002 | 3.7480 6.1739 | −3.690 | 0.0103 |
| Our DFT code | r2scan+rvv10 (spin) | 500 | Rb2K2Tl2V6Cl18 | 28.087 | 13 | −69584.62884 | 3.7511 6.1790 | −3.677 | 0.0071 |
| Our DFT code | r2scan+rvv10 (spin) | 500 | Rb2K2Tl2V6Cl18 | 27.951 | 13 | −69585.07171 | 3.8223 6.2712 | −3.593 | 0.0049 |
| Our DFT code | r2scan+rvv10 (spin) | 500 | Rb2K2Tl2V6Cl18 | 28.222 | 13 | −69584.17758 | 3.6769 6.0943 | −3.753 | 0.0123 |
